# Thermoelectric transport: Mg5Zn8Sn5O4F28, polymorph S6

The nominal charges in Mg5Zn8Sn5O4F28 are Mg +2, Zn +2, Sn +2, O -2 and F -1.

Seebeck coefficient from the bands alone at 300 K, by net doping, for S6 with a gap of 5.30 eV, in μV/K (VASP, r²SCAN without spin–orbit coupling; BoltzTraP2; ± is the largest change with a tenth of the k-points left out)
| State | Carriers | 10¹⁸ per cm³ | 10¹⁹ | 10²⁰ | 10¹⁹, with the rate following the density of states |
| --- | --- | --- | --- | --- | --- |
| S6 | electrons | −550 | −354 ± 6 | −177 | −275 |

Flat bands
The holes of S6 have a mass over 30, so a band's Seebeck coefficient doesn't apply to them.

No power factor or zT
Neither is given for holes and electrons, since their scattering wasn't calculated.
